# A pull to the peak of the stress for F1-1: Ce2CuSi3S9F

Its self-consistent runs, the preliminary ones and those for corrections included. Energies and band edges depend on the program, functional, cutoff and k-points. A gap that is reported also takes in k-points off these meshes
| Program | Functional | Cutoff (eV) | Cell | Å³/atom | k-points | Energy (eV) | Band edges on its mesh (eV) | Pressure (GPa) | Largest force (eV/Å) |
| --- | --- | --- | --- | --- | --- | --- | --- | --- | --- |
| Our DFT code | r2scan+rvv10 (spin) | 500 | Ce4Cu2Si6S18F2 | 22.255 | 9 | −61394.81619 | 6.5859 7.5391 | 0.087 | 0.0574 |
| Our DFT code | r2scan+rvv10 (spin) | 500 | Ce4Cu2Si6S18F2 | 22.238 | 14 | −61394.81933 | 6.5988 7.5548 | 0.003 | 0.0107 |
| Our DFT code | r2scan+rvv10 (spin) | 500 | Ce4Cu2Si6S18F2 | 22.238 | 28 | −61394.81937 | 6.5992 7.5526 | 0.003 | 0.0108 |
| Our DFT code | r2scan+rvv10 (spin) | 500 | Ce4Cu2Si6S18F2 | 22.238 | 22 | −61394.81937 | 6.5983 7.5569 | 0.003 | 0.0108 |
| Our DFT code | r2scan+rvv10 (spin) | 500 | Ce4Cu2Si6S18F2 | 22.335 | 20 | −61394.80900 | 6.5223 7.4814 | −0.231 | 0.0020 |
| Our DFT code | r2scan+rvv10 (spin) | 500 | Ce4Cu2Si6S18F2 | 22.582 | 20 | −61394.79317 | 6.3631 7.4005 | −0.559 | 0.0019 |
| Our DFT code | r2scan+rvv10 (spin) | 500 | Ce4Cu2Si6S18F2 | 22.532 | 20 | −61394.79644 | 6.3993 7.3593 | −0.513 | 0.0014 |
| Our DFT code | r2scan+rvv10 (spin) | 500 | Ce4Cu2Si6S18F2 | 22.334 | 20 | −61394.79691 | 6.5171 7.4822 | −0.230 | 0.0018 |
| Our DFT code | r2scan+rvv10 (spin) | 500 | Ce4Cu2Si6S18F2 | 22.275 | 20 | −61394.80958 | 6.5619 7.5175 | −0.138 | 0.0012 |
| Our DFT code | r2scan+rvv10 (spin) | 500 | Ce4Cu2Si6S18F2 | 22.284 | 20 | −61394.80958 | 6.5561 7.5121 | −0.154 | 0.0020 |
| Our DFT code | r2scan+rvv10 (spin) | 500 | Ce4Cu2Si6S18F2 | 22.404 | 20 | −61394.66295 | 6.4381 7.4038 | −0.496 | 0.0021 |
| Our DFT code | r2scan+rvv10 (spin) | 500 | Ce4Cu2Si6S18F2 | 22.454 | 20 | −61394.66385 | 6.3979 7.4235 | −0.583 | 0.0011 |
| Our DFT code | r2scan+rvv10 (spin) | 500 | Ce4Cu2Si6S18F2 | 22.645 | 11 | −61394.24279 | 6.2562 7.2537 | −0.901 | 0.0016 |
| Our DFT code | r2scan+rvv10 (spin) | 500 | Ce4Cu2Si6S18F2 | 22.645 | 20 | −61394.24299 | 6.2564 7.2536 | −0.902 | 0.0016 |
| Our DFT code | r2scan+rvv10 (spin) | 500 | Ce4Cu2Si6S18F2 | 22.718 | 20 | −61394.24487 | 6.2126 7.2099 | −1.025 | 0.0028 |
| Our DFT code | r2scan+rvv10 (spin) | 500 | Ce4Cu2Si6S18F2 | 22.943 | 20 | −61393.71671 | 6.1106 7.0256 | −1.069 | 0.0079 |
| Our DFT code | r2scan+rvv10 (spin) | 500 | Ce4Cu2Si6S18F2 | 22.891 | 20 | −61393.72592 | 6.1538 7.0533 | −1.009 | 0.0067 |
| Our DFT code | r2scan+rvv10 (spin) | 500 | Ce4Cu2Si6S18F2 | 22.841 | 20 | −61393.72695 | 6.1909 7.0769 | −0.954 | 0.0096 |
| Our DFT code | r2scan+rvv10 (spin) | 500 | Ce4Cu2Si6S18F2 | 22.822 | 20 | −61393.72696 | 6.2024 7.0855 | −0.926 | 0.0119 |
| Our DFT code | r2scan+rvv10 (spin) | 500 | Ce4Cu2Si6S18F2 | 22.591 | 11 | −61394.48099 | 6.2896 7.3207 | −0.844 | 0.0014 |
| Our DFT code | r2scan+rvv10 (spin) | 500 | Ce4Cu2Si6S18F2 | 22.583 | 11 | −61394.48104 | 6.2931 7.3254 | −0.831 | 0.0011 |
| Our DFT code | r2scan+rvv10 (spin) | 500 | Ce4Cu2Si6S18F2 | 22.777 | 20 | −61393.97801 | 6.2010 7.1326 | −1.029 | 0.0093 |
| Our DFT code | r2scan+rvv10 (spin) | 500 | Ce4Cu2Si6S18F2 | 22.805 | 20 | −61393.97782 | 6.1826 7.1115 |  | 0.0316 |
| Our DFT code | r2scan+rvv10 (spin) | 500 | Ce4Cu2Si6S18F2 | 22.805 | 20 | −61393.97872 | 6.1830 7.0975 | −1.080 | 0.0075 |
| Our DFT code | r2scan+rvv10 (spin) | 500 | Ce4Cu2Si6S18F2 | 22.763 | 20 | −61394.11357 | 6.1962 7.1409 | −1.065 | 0.0086 |
| Our DFT code | r2scan+rvv10 (spin) | 500 | Ce4Cu2Si6S18F2 | 22.815 | 20 | −61393.84727 | 6.1944 7.0829 | −1.012 | 0.0113 |
| Our DFT code | r2scan+rvv10 (spin) | 500 | Ce4Cu2Si6S18F2 | 22.826 | 20 | −61393.84731 | 6.1886 7.0745 | −1.038 | 0.0065 |
